# A molecule's splitting by DFT for F1-1: SrNb5Pt3

Its self-consistent runs, the preliminary ones and those for corrections included. Energies and band edges depend on the cutoff and k-points, and different programs and functionals share no zero. A gap that is reported also takes in k-points off these meshes
| Program | Functional | Cutoff (eV) | Cell | Å³/atom | k-points | Energy (eV) | Band edges on its mesh (eV) | Pressure (GPa) | Largest force (eV/Å) |
| --- | --- | --- | --- | --- | --- | --- | --- | --- | --- |
| Our DFT code | r2scan | 500 | Sr4Nb20Pt12 | 18.642 | 10 | −255950.58587 |  | 1.401 | 0.0425 |
| Our DFT code | r2scan | 500 | Sr4Nb20Pt12 | 18.822 | 31 | −255950.56393 |  | −0.000 | 0.0034 |
| Our DFT code | r2scan | 500 | Sr4Nb20Pt12 | 18.822 | 82 | −255950.57589 |  | −0.014 | 0.0440 |
| Our DFT code | r2scan | 500 | Sr4Pt12Nb20 | 37.329 | 20 | −255946.44734 |  | −0.891 | 0.4404 |
| Our DFT code | r2scan | 500 | O1H2 | 650.000 | 1 | −600.36901 | −7.5530 −0.3188 | −0.000 | 0.0027 |
| Our DFT code | r2scan | 500 | Sr4Pt12Nb20O1H2 | 34.457 | 10 | −256547.63409 |  | −0.767 | 0.4311 |
| Our DFT code | r2scan | 500 | Sr4Pt12Nb20 | 37.329 | 10 | −255946.42296 |  | −0.906 | 0.4588 |
| Our DFT code | r2scan | 500 | Sr4Pt12Nb20O1H2 | 34.457 | 10 | −256547.45001 |  | −0.824 | 0.7813 |
| Our DFT code | r2scan | 500 | Sr4Pt12Nb20 | 37.329 | 10 | −255946.42299 |  | −0.906 | 0.4587 |
| Our DFT code | r2scan | 500 | Sr4Pt12Nb20O1H2 | 34.457 | 10 | −256547.37844 |  | −0.790 | 0.8018 |
| Our DFT code | r2scan | 500 | Sr4Pt12Nb20O1H2 | 34.457 | 10 | −256547.24995 |  | −0.821 | 0.7285 |
| Our DFT code | r2scan | 500 | Sr4Pt12Nb20O1H2 | 34.457 | 10 | −256547.29482 |  | −0.828 | 0.8377 |
| Our DFT code | r2scan | 500 | Sr4Pt12Nb20O1H2 | 34.457 | 10 | −256547.19575 |  | −0.834 | 0.5885 |
| Our DFT code | r2scan | 500 | Sr4Pt12Nb20O1H2 | 34.457 | 10 | −256547.65233 |  | −0.848 | 0.4791 |
| Our DFT code | r2scan | 500 | Sr4Pt12Nb20O1H2 | 34.457 | 10 | −256547.65225 |  | −0.835 | 0.4781 |
| Our DFT code | r2scan | 500 | Sr4Pt12Nb20O1H2 | 34.457 | 10 | −256547.65402 |  | −0.830 | 0.4819 |
| Our DFT code | r2scan | 500 | Sr4Pt12Nb20O1H2 | 34.457 | 10 | −256546.83387 |  | −0.927 | 0.4583 |
| Our DFT code | r2scan | 500 | Sr4Pt12Nb20O1H2 | 34.457 | 10 | −256546.89160 |  | −0.912 | 0.7548 |
| Our DFT code | r2scan | 500 | Sr4Pt12Nb20O1H2 | 34.457 | 10 | −256546.97691 |  | −0.933 | 0.4595 |
| Our DFT code | r2scan | 500 | Sr4Pt12Nb20O1H2 | 34.457 | 10 | −256547.11280 |  | −0.948 | 0.4573 |
| Our DFT code | r2scan | 500 | Sr4Pt12Nb20O1H2 | 34.457 | 10 | −256547.31557 |  | −0.913 | 0.4609 |
| Our DFT code | r2scan | 500 | Sr4Pt12Nb20O1H2 | 34.457 | 10 | −256547.34162 |  | −0.848 | 0.7109 |
| Our DFT code | r2scan | 500 | Sr4Pt12Nb20O1H2 | 34.457 | 10 | −256547.35740 |  | −0.873 | 0.4563 |
| Our DFT code | r2scan | 500 | Sr4Pt12Nb20O1H2 | 34.457 | 10 | −256547.37167 |  | −0.885 | 0.4568 |
| Our DFT code | r2scan | 500 | Sr4Pt12Nb20O1H2 | 34.457 | 10 | −256547.39329 |  | −0.887 | 0.4571 |
| Our DFT code | r2scan | 500 | Sr4Pt12Nb20O1H2 | 34.457 | 10 | −256547.42753 |  | −0.897 | 0.4573 |
| Our DFT code | r2scan | 500 | Sr4Pt12Nb20O1H2 | 34.457 | 10 | −256547.51035 |  | −0.917 | 0.4567 |
| Our DFT code | r2scan | 500 | Sr4Pt12Nb20O1H2 | 34.457 | 10 | −256547.61248 |  | −0.904 | 0.4571 |
| Our DFT code | r2scan | 500 | Sr4Pt12Nb20O1H2 | 34.457 | 10 | −256547.63335 |  | −0.809 | 0.5221 |
| Our DFT code | r2scan | 500 | Sr4Pt12Nb20O1H2 | 34.457 | 10 | −256547.98137 |  | −0.858 | 1.0833 |
| Our DFT code | r2scan | 500 | Sr4Pt12Nb20O1H2 | 34.457 | 10 | −256546.83124 |  | −0.925 | 0.4583 |
| Our DFT code | r2scan | 500 | Sr4Pt12Nb20O1H2 | 34.457 | 10 | −256546.89657 |  | −0.930 | 0.4579 |
| Our DFT code | r2scan | 500 | Sr4Pt12Nb20O1H2 | 34.457 | 10 | −256546.98084 |  | −0.937 | 0.4574 |
| Our DFT code | r2scan | 500 | Sr4Pt12Nb20O1H2 | 34.457 | 10 | −256547.13967 |  | −0.947 | 0.4631 |
| Our DFT code | r2scan | 500 | Sr4Pt12Nb20O1H2 | 34.457 | 10 | −256547.28076 |  | −0.908 | 0.6014 |
| Our DFT code | r2scan | 500 | Sr4Pt12Nb20O1H2 | 34.457 | 10 | −256547.31786 |  | −0.911 | 0.4883 |
| Our DFT code | r2scan | 500 | Sr4Pt12Nb20O1H2 | 34.457 | 10 | −256547.36211 |  | −0.866 | 0.4561 |
| Our DFT code | r2scan | 500 | Sr4Pt12Nb20O1H2 | 34.457 | 10 | −256547.37567 |  | −0.859 | 0.4595 |
| Our DFT code | r2scan | 500 | Sr4Pt12Nb20O1H2 | 34.457 | 10 | −256547.40828 |  | −0.881 | 0.5698 |
| Our DFT code | r2scan | 500 | Sr4Pt12Nb20O1H2 | 34.457 | 10 | −256547.46916 |  | −0.873 | 0.6387 |
| Our DFT code | r2scan | 500 | Sr4Pt12Nb20O1H2 | 34.457 | 10 | −256547.56422 |  | −0.866 | 0.5845 |
| Our DFT code | r2scan | 500 | Sr4Pt12Nb20O1H2 | 34.457 | 10 | −256547.61249 |  | −0.775 | 0.6841 |
| Our DFT code | r2scan | 500 | Sr4Pt12Nb20O1H2 | 34.457 | 10 | −256547.53225 |  | −0.591 | 2.1830 |
| Our DFT code | r2scan | 500 | Sr4Pt12Nb20O1H2 | 34.457 | 10 | −256547.90748 |  | −0.783 | 1.1959 |
| Our DFT code | r2scan | 500 | Sr4Pt12Nb20O1H2 | 34.457 | 10 | −256547.49848 |  | −0.645 | 2.9299 |
| Our DFT code | r2scan | 500 | Sr4Pt12Nb20O1H2 | 34.457 | 10 | −256547.56218 |  | −0.886 | 1.8166 |
| Our DFT code | r2scan | 500 | Sr4Pt12Nb20O1H2 | 34.457 | 10 | −256547.59996 |  | −0.898 | 1.2159 |
| Our DFT code | r2scan | 500 | Sr4Pt12Nb20O1H2 | 34.457 | 10 | −256547.41598 |  | −0.726 | 3.8899 |
| Our DFT code | r2scan | 500 | Sr4Pt12Nb20O1H2 | 34.457 | 10 | −256547.59603 |  | −0.895 | 0.6125 |
| Our DFT code | r2scan | 500 | Sr4Pt12Nb20O1H2 | 34.457 | 10 | −256547.62189 |  | −0.896 | 0.4583 |
| Our DFT code | r2scan | 500 | Sr4Pt12Nb20O1H2 | 34.457 | 10 | −256547.62269 |  | −0.895 | 0.6669 |
| Our DFT code | r2scan | 500 | Sr4Pt12Nb20O1H2 | 34.457 | 10 | −256547.62461 |  | −0.896 | 0.5066 |
| Our DFT code | r2scan | 500 | Sr4Pt12Nb20O1H2 | 34.457 | 10 | −256547.62009 |  | −0.851 | 0.8759 |
| Our DFT code | r2scan | 500 | Sr4Pt12Nb20O1H2 | 34.457 | 10 | −256547.63074 |  | −0.885 | 0.4582 |
| Our DFT code | r2scan | 500 | Sr4Pt12Nb20O1H2 | 34.457 | 10 | −256547.63392 |  | −0.884 | 0.4586 |
| Our DFT code | r2scan | 500 | Sr4Pt12Nb20O1H2 | 34.457 | 10 | −256547.63349 |  | −0.853 | 0.4589 |
| Our DFT code | r2scan | 500 | Sr4Pt12Nb20O1H2 | 34.457 | 10 | −256547.63170 |  | −0.851 | 0.4587 |
| Our DFT code | r2scan | 500 | Sr4Pt12Nb20O1H2 | 34.457 | 10 | −256547.63103 |  | −0.853 | 0.4587 |
| Our DFT code | r2scan | 500 | Sr4Pt12Nb20O1H2 | 34.457 | 10 | −256547.63076 |  | −0.857 | 0.4585 |
| Our DFT code | r2scan | 500 | Sr4Pt12Nb20O1H2 | 34.457 | 10 | −256546.83649 |  | −0.926 | 0.4603 |
| Our DFT code | r2scan | 500 | Sr4Pt12Nb20O1H2 | 34.457 | 10 | −256546.89073 |  | −0.932 | 0.4489 |
| Our DFT code | r2scan | 500 | Sr4Pt12Nb20O1H2 | 34.457 | 10 | −256546.98487 |  | −0.976 | 0.4515 |
| Our DFT code | r2scan | 500 | Sr4Pt12Nb20O1H2 | 34.457 | 10 | −256547.15443 |  | −1.072 | 0.4655 |
| Our DFT code | r2scan | 500 | Sr4Pt12Nb20O1H2 | 34.457 | 10 | −256547.34539 |  | −1.043 | 0.4818 |
| Our DFT code | r2scan | 500 | Sr4Pt12Nb20O1H2 | 34.457 | 10 | −256547.35851 |  | −0.870 | 0.4475 |
| Our DFT code | r2scan | 500 | Sr4Pt12Nb20O1H2 | 34.457 | 10 | −256547.36558 |  | −0.881 | 0.4426 |
| Our DFT code | r2scan | 500 | Sr4Pt12Nb20O1H2 | 34.457 | 10 | −256547.37837 |  | −0.893 | 0.4354 |
| Our DFT code | r2scan | 500 | Sr4Pt12Nb20O1H2 | 34.457 | 10 | −256547.39550 |  | −0.907 | 0.4293 |
| Our DFT code | r2scan | 500 | Sr4Pt12Nb20O1H2 | 34.457 | 10 | −256547.44179 |  | −0.939 | 0.4269 |
| Our DFT code | r2scan | 500 | Sr4Pt12Nb20O1H2 | 34.457 | 10 | −256547.50361 |  | −0.950 | 0.4309 |
| Our DFT code | r2scan | 500 | Sr4Pt12Nb20O1H2 | 34.457 | 10 | −256547.55627 |  | −0.930 | 0.4313 |
| Our DFT code | r2scan | 500 | Sr4Pt12Nb20O1H2 | 34.457 | 10 | −256547.60735 |  | −0.863 | 0.4372 |
| Our DFT code | r2scan | 500 | Sr4Pt12Nb20O1H2 | 34.457 | 10 | −256547.63300 |  | −0.805 | 0.3996 |
| Our DFT code | r2scan | 500 | Sr4Pt12Nb20O1H2 | 34.457 | 10 | −256547.66697 |  | −0.822 | 0.4031 |
| Our DFT code | r2scan | 500 | Sr4Pt12Nb20O1H2 | 34.457 | 10 | −256547.63361 |  | −0.806 | 0.3997 |
| Our DFT code | r2scan | 500 | Sr4Pt12Nb20O1H2 | 34.457 | 10 | −256547.69332 |  | −0.870 | 0.4515 |
| Our DFT code | r2scan | 500 | Sr4Pt12Nb20O1H2 | 34.457 | 10 | −256547.66122 |  | −0.870 | 0.4714 |
| Our DFT code | r2scan | 500 | Sr4Pt12Nb20O1H2 | 34.457 | 10 | −256548.98807 |  | −0.834 | 0.7167 |
| Our DFT code | r2scan | 500 | Sr4Pt12Nb20O1H2 | 34.457 | 22 | −256547.67704 |  | −0.820 | 0.4349 |
| Our DFT code | r2scan | 500 | Sr4Pt12Nb20 | 37.329 | 22 | −255946.44751 |  | −0.889 | 0.4362 |
| Our DFT code | r2scan | 500 | Sr4Pt12Nb20O1H2 | 34.457 | 22 | −256547.71376 |  | −0.853 | 0.4305 |
| Our DFT code | r2scan | 500 | Sr4Pt12Nb20O1H2 | 34.457 | 22 | −256548.99490 |  | −0.817 | 0.7016 |
